# A comparison of methods: MgTiH2N

The nominal charges in MgTiH2N are Mg +2, Ti +3, H -1 and N -3.

VASP's OUTCAR for polymorph S1, relaxed in r2SCAN+D3(BJ)
  FREE ENERGIE OF THE ION-ELECTRON SYSTEM (eV)
  ---------------------------------------------------
  free  energy   TOTEN  =      -162.29688484 eV
  energy  without entropy=     -162.28808096  energy(sigma->0) =     -162.29248290
 Edisp (eV)   -2.66069
  in kB      -8.11262    -8.11262    -8.10585     0.00000     0.00000     0.00000
  external pressure =       -8.11 kB  Pullay stress =        0.00 kB
 VOLUME and BASIS-vectors are now :
 -----------------------------------------------------------------------------
  energy-cutoff  :      600.00
  volume of cell :      171.61
      direct lattice vectors                 reciprocal lattice vectors
     3.016600944  0.000000000  0.000000000     0.331498935  0.191390999 -0.000000000
    -1.508300472  2.612453051  0.000000000     0.000000000  0.382781999  0.000000000
     0.000000000  0.000000000 21.775505128     0.000000000 -0.000000000  0.045923160
  length of vectors
     3.016600944  3.016600944 21.775505128     0.382781999  0.382781999  0.045923160

VASP's OUTCAR for polymorph S1, relaxed in r2SCAN+D4
  FREE ENERGIE OF THE ION-ELECTRON SYSTEM (eV)
  ---------------------------------------------------
  free  energy   TOTEN  =      -161.19869355 eV
  energy  without entropy=     -161.19006832  energy(sigma->0) =     -161.19438093
  Edisp (eV):   -1.52487
  in kB      -9.31681    -9.31681    -9.78769     0.00000     0.00000     0.00000
  external pressure =       -9.47 kB  Pullay stress =        0.00 kB
 VOLUME and BASIS-vectors are now :
 -----------------------------------------------------------------------------
  energy-cutoff  :      600.00
  volume of cell :      175.05
      direct lattice vectors                 reciprocal lattice vectors
     3.017420630  0.000000000  0.000000000     0.331408883  0.191339008  0.000000000
    -1.508710315  2.613162919  0.000000000     0.000000000  0.382678015  0.000000000
     0.000000000  0.000000000 22.200258834     0.000000000  0.000000000  0.045044520
  length of vectors
     3.017420630  3.017420630 22.200258834     0.382678015  0.382678015  0.045044520

VASP's OUTCAR for polymorph S1, relaxed in r2SCAN+rVV10
  FREE ENERGIE OF THE ION-ELECTRON SYSTEM (eV)
  ---------------------------------------------------
  free  energy   TOTEN  =      -157.62480668 eV
  energy  without entropy=     -157.61621065  energy(sigma->0) =     -157.62050867
  in kB      -8.46139    -8.37009    -8.79325     0.00000     0.00000     0.00000
  external pressure =       -8.54 kB  Pullay stress =        0.00 kB
 VOLUME and BASIS-vectors are now :
 -----------------------------------------------------------------------------
  energy-cutoff  :      600.00
  volume of cell :      176.64
      direct lattice vectors                 reciprocal lattice vectors
    -3.021917066  0.000000000  0.000000000    -0.330915766 -0.191059730 -0.000000000
    -1.510958533  2.616982665  0.000000000     0.000000000  0.382119459  0.000000000
     0.000000000  0.000000000-22.335841729     0.000000000  0.000000000 -0.044771091
  length of vectors
     3.021917066  3.021852735 22.335841729     0.382111324  0.382119459  0.044771091

VASP's OUTCAR for polymorph F2, relaxed in r2SCAN+D3(BJ)
  FREE ENERGIE OF THE ION-ELECTRON SYSTEM (eV)
  ---------------------------------------------------
  free  energy   TOTEN  =      -324.13983774 eV
  energy  without entropy=     -324.11318051  energy(sigma->0) =     -324.12650913
 Edisp (eV)   -5.22117
  in kB      -8.58648    -8.58648    -9.08468     0.00000    -0.00000     0.00000
  external pressure =       -8.75 kB  Pullay stress =        0.00 kB
 VOLUME and BASIS-vectors are now :
 -----------------------------------------------------------------------------
  energy-cutoff  :      600.00
  volume of cell :      350.77
      direct lattice vectors                 reciprocal lattice vectors
    -3.008873756  0.000000000  0.000000000    -0.332350268 -0.191882517  0.014901271
     1.504436878 -2.605761110 -0.000000000     0.000000000 -0.383765034  0.007450635
     1.504436878  0.868587037 44.738913105     0.000000000 -0.000000000  0.022351906
  length of vectors
     3.008873756  3.008873756 44.772626901     0.384054227  0.383837352  0.022351906

VASP's OUTCAR for polymorph F2, relaxed in r2SCAN+D4
  FREE ENERGIE OF THE ION-ELECTRON SYSTEM (eV)
  ---------------------------------------------------
  free  energy   TOTEN  =      -322.24614941 eV
  energy  without entropy=     -322.21864644  energy(sigma->0) =     -322.23239792
  Edisp (eV):   -3.26131
  in kB     -12.58895   -12.58895   -13.75466     0.00000     0.00000     0.00000
  external pressure =      -12.98 kB  Pullay stress =        0.00 kB
 VOLUME and BASIS-vectors are now :
 -----------------------------------------------------------------------------
  energy-cutoff  :      600.00
  volume of cell :      358.36
      direct lattice vectors                 reciprocal lattice vectors
    -3.008490143  0.000000000 -0.000000000    -0.332392646 -0.191906984  0.014581896
     1.504245071 -2.605428891  0.000000000    -0.000000000 -0.383813968  0.007290948
     1.504245071  0.868476297 45.718792622     0.000000000  0.000000000  0.021872844
  length of vectors
     3.008490143  3.008490143 45.751775956     0.384090866  0.383883211  0.021872844

VASP's OUTCAR for polymorph F2, relaxed in r2SCAN+rVV10
  FREE ENERGIE OF THE ION-ELECTRON SYSTEM (eV)
  ---------------------------------------------------
  free  energy   TOTEN  =      -314.84967946 eV
  energy  without entropy=     -314.82228812  energy(sigma->0) =     -314.83598379
  in kB      -9.32019    -9.32019   -10.32512     0.00000     0.00000     0.00000
  external pressure =       -9.66 kB  Pullay stress =        0.00 kB
 VOLUME and BASIS-vectors are now :
 -----------------------------------------------------------------------------
  energy-cutoff  :      600.00
  volume of cell :      360.05
      direct lattice vectors                 reciprocal lattice vectors
    -3.016814849  0.000000000  0.000000000    -0.331475430 -0.191377429  0.014594161
     1.508407424 -2.612638297 -0.000000000    -0.000000000 -0.382754858  0.007297081
     1.508407424  0.870879432 45.680368420     0.000000000  0.000000000  0.021891242
  length of vectors
     3.016814849  3.016814849 45.713562352     0.383032989  0.382824410  0.021891242

VASP's OUTCAR for polymorph S81, relaxed in r2SCAN+D3(BJ)
  FREE ENERGIE OF THE ION-ELECTRON SYSTEM (eV)
  ---------------------------------------------------
  free  energy   TOTEN  =      -323.97570065 eV
  energy  without entropy=     -323.96126548  energy(sigma->0) =     -323.96848307
 Edisp (eV)   -4.93362
  in kB      -7.53951    -8.97696    -8.42818     0.01187    -0.00391     0.06687
  external pressure =       -8.31 kB  Pullay stress =        0.00 kB
 VOLUME and BASIS-vectors are now :
 -----------------------------------------------------------------------------
  energy-cutoff  :      600.00
  volume of cell :      376.47
      direct lattice vectors                 reciprocal lattice vectors
     5.204312082  0.000005852 -0.000974521     0.192141852 -0.000011427 -0.034725455
     0.000370057  5.997114141  0.000074124    -0.000004069  0.166747124 -0.020731249
     2.179976518  1.499652389 12.061687677     0.000015524 -0.000001026  0.082904459
  length of vectors
     5.204312173  5.997114152 12.348504546     0.195254573  0.168030915  0.082904461

VASP's OUTCAR for polymorph S81, relaxed in r2SCAN+D4
  FREE ENERGIE OF THE ION-ELECTRON SYSTEM (eV)
  ---------------------------------------------------
  free  energy   TOTEN  =      -321.93874734 eV
  energy  without entropy=     -321.92424315  energy(sigma->0) =     -321.93149525
  Edisp (eV):   -2.86551
  in kB      -7.70222    -9.09494    -8.59363     0.00849    -0.01151     0.10095
  external pressure =       -8.46 kB  Pullay stress =        0.00 kB
 VOLUME and BASIS-vectors are now :
 -----------------------------------------------------------------------------
  energy-cutoff  :      600.00
  volume of cell :      380.06
      direct lattice vectors                 reciprocal lattice vectors
     5.212240495 -0.000015399 -0.002061306     0.191842364 -0.000013176 -0.034666859
     0.000411790  6.005810311 -0.000003923    -0.000007652  0.166505412 -0.020594039
     2.193895440  1.501647049 12.140191294     0.000032573  0.000000052  0.082365132
  length of vectors
     5.212240903  6.005810325 12.427886615     0.194949440  0.167774154  0.082365139

VASP's OUTCAR for polymorph S81, relaxed in r2SCAN+rVV10
  FREE ENERGIE OF THE ION-ELECTRON SYSTEM (eV)
  ---------------------------------------------------
  free  energy   TOTEN  =      -314.82148407 eV
  energy  without entropy=     -314.80695722  energy(sigma->0) =     -314.81422065
  in kB      -8.12691    -9.45745    -8.16067     0.00632     0.00372     0.13585
  external pressure =       -8.58 kB  Pullay stress =        0.00 kB
 VOLUME and BASIS-vectors are now :
 -----------------------------------------------------------------------------
  energy-cutoff  :      600.00
  volume of cell :      381.84
      direct lattice vectors                 reciprocal lattice vectors
     5.220147261 -0.000063422  0.000269905     0.191567259 -0.000012556 -0.034470237
     0.000437398  6.015093961  0.000239825     0.000003083  0.166249261 -0.020554690
     2.188274144  1.503483517 12.160717228    -0.000004252 -0.000003278  0.082233162
  length of vectors
     5.220147268  6.015093981 12.447170357     0.194643808  0.167515110  0.082233162

VASP's OUTCAR for polymorph S94, relaxed in r2SCAN+D3(BJ)
  FREE ENERGIE OF THE ION-ELECTRON SYSTEM (eV)
  ---------------------------------------------------
  free  energy   TOTEN  =      -323.89159895 eV
  energy  without entropy=     -323.87797171  energy(sigma->0) =     -323.88478533
 Edisp (eV)   -4.94293
  in kB      -7.91301    -9.19870    -8.53192     0.00000     0.00000     0.20882
  external pressure =       -8.55 kB  Pullay stress =        0.00 kB
 VOLUME and BASIS-vectors are now :
 -----------------------------------------------------------------------------
  energy-cutoff  :      600.00
  volume of cell :      375.90
      direct lattice vectors                 reciprocal lattice vectors
     5.196939810  0.000000000  0.003050797     0.192408132  0.000000000  0.021804558
     0.000000000  5.992095131  0.000000000     0.000000000  0.166886536  0.000000000
    -1.367843085  0.000000000 12.070143009    -0.000048632  0.000000000  0.082843549
  length of vectors
     5.196940705  5.992095131 12.147400831     0.193639686  0.166886536  0.082843563

VASP's OUTCAR for polymorph S94, relaxed in r2SCAN+D4
  FREE ENERGIE OF THE ION-ELECTRON SYSTEM (eV)
  ---------------------------------------------------
  free  energy   TOTEN  =      -321.85968882 eV
  energy  without entropy=     -321.84598035  energy(sigma->0) =     -321.85283458
  Edisp (eV):   -2.88138
  in kB      -7.32452    -8.58794    -7.87006     0.00000     0.00000     0.18979
  external pressure =       -7.93 kB  Pullay stress =        0.00 kB
 VOLUME and BASIS-vectors are now :
 -----------------------------------------------------------------------------
  energy-cutoff  :      600.00
  volume of cell :      379.36
      direct lattice vectors                 reciprocal lattice vectors
     5.204480007  0.000000000  0.001129943     0.192137435  0.000000000  0.021738333
     0.000000000  6.000435350  0.000000000     0.000000000  0.166654574  0.000000000
    -1.374324683  0.000000000 12.147169890    -0.000017873  0.000000000  0.082321680
  length of vectors
     5.204480129  6.000435350 12.224667876     0.193363256  0.166654574  0.082321682

VASP's OUTCAR for polymorph S94, relaxed in r2SCAN+rVV10
  FREE ENERGIE OF THE ION-ELECTRON SYSTEM (eV)
  ---------------------------------------------------
  free  energy   TOTEN  =      -314.73794821 eV
  energy  without entropy=     -314.72420277  energy(sigma->0) =     -314.73107549
  in kB      -9.21955   -10.41171    -9.34763     0.00000     0.00000     0.20793
  external pressure =       -9.66 kB  Pullay stress =        0.00 kB
 VOLUME and BASIS-vectors are now :
 -----------------------------------------------------------------------------
  energy-cutoff  :      600.00
  volume of cell :      381.72
      direct lattice vectors                 reciprocal lattice vectors
     5.213972682 -0.000000000  0.001416414     0.191786420 -0.000000000  0.021776444
     0.000000000  6.011439144  0.000000000     0.000000000  0.166349517  0.000000000
    -1.382782782  0.000000000 12.178249060    -0.000022306  0.000000000  0.082111078
  length of vectors
     5.213972874  6.011439144 12.256501882     0.193018767  0.166349517  0.082111081

VASP's OUTCAR for MgH2, relaxed in r2SCAN+D3(BJ)
  FREE ENERGIE OF THE ION-ELECTRON SYSTEM (eV)
  ---------------------------------------------------
  free  energy   TOTEN  =       -24.11699090 eV
  energy  without entropy=      -24.11699090  energy(sigma->0) =      -24.11699090
 Edisp (eV)   -0.39916
  in kB      -2.98836    -2.98836    -2.73275     0.00000     0.00000     0.00000
  external pressure =       -2.90 kB  Pullay stress =        0.00 kB
 VOLUME and BASIS-vectors are now :
 -----------------------------------------------------------------------------
  energy-cutoff  :      600.00
  volume of cell :       58.77
      direct lattice vectors                 reciprocal lattice vectors
     0.000000000  0.000000000  2.977813728     0.000000000  0.000000000  0.335816841
     4.442675295  0.000000000  0.000000000     0.225089599  0.000000000  0.000000000
     0.000000000  4.442675295  0.000000000     0.000000000  0.225089599  0.000000000
  length of vectors
     2.977813728  4.442675295  4.442675295     0.335816841  0.225089599  0.225089599

VASP's OUTCAR for MgH2, relaxed in r2SCAN+D4
  FREE ENERGIE OF THE ION-ELECTRON SYSTEM (eV)
  ---------------------------------------------------
  free  energy   TOTEN  =       -23.97059855 eV
  energy  without entropy=      -23.97059855  energy(sigma->0) =      -23.97059855
  Edisp (eV):   -0.24997
  in kB      -2.94304    -2.94304    -2.76855     0.00000     0.00000     0.00000
  external pressure =       -2.88 kB  Pullay stress =        0.00 kB
 VOLUME and BASIS-vectors are now :
 -----------------------------------------------------------------------------
  energy-cutoff  :      600.00
  volume of cell :       59.31
      direct lattice vectors                 reciprocal lattice vectors
     0.000000000  0.000000000  2.983907294     0.000000000  0.000000000  0.335131055
     4.458156712  0.000000000  0.000000000     0.224307952  0.000000000  0.000000000
     0.000000000  4.458156712  0.000000000     0.000000000  0.224307952  0.000000000
  length of vectors
     2.983907294  4.458156712  4.458156712     0.335131055  0.224307952  0.224307952

VASP's OUTCAR for MgH2, relaxed in r2SCAN+rVV10
  FREE ENERGIE OF THE ION-ELECTRON SYSTEM (eV)
  ---------------------------------------------------
  free  energy   TOTEN  =       -23.37314721 eV
  energy  without entropy=      -23.37314721  energy(sigma->0) =      -23.37314721
  in kB      -2.87235    -2.87235    -2.86154     0.00000     0.00000     0.00000
  external pressure =       -2.87 kB  Pullay stress =        0.00 kB
 VOLUME and BASIS-vectors are now :
 -----------------------------------------------------------------------------
  energy-cutoff  :      600.00
  volume of cell :       59.63
      direct lattice vectors                 reciprocal lattice vectors
     0.000000000  0.000000000  2.990118689     0.000000000  0.000000000  0.334434885
     4.465857506  0.000000000  0.000000000     0.223921162  0.000000000  0.000000000
     0.000000000  4.465857506  0.000000000     0.000000000  0.223921162  0.000000000
  length of vectors
     2.990118689  4.465857506  4.465857506     0.334434885  0.223921162  0.223921162

VASP's OUTCAR for TiN, relaxed in r2SCAN+D3(BJ)
  FREE ENERGIE OF THE ION-ELECTRON SYSTEM (eV)
  ---------------------------------------------------
  free  energy   TOTEN  =       -28.72833836 eV
  energy  without entropy=      -28.72351798  energy(sigma->0) =      -28.72592817
 Edisp (eV)   -0.45249
  in kB     -16.38820   -16.38820   -16.38820     0.00000     0.00000     0.00000
  external pressure =      -16.39 kB  Pullay stress =        0.00 kB
 VOLUME and BASIS-vectors are now :
 -----------------------------------------------------------------------------
  energy-cutoff  :      600.00
  volume of cell :       18.69
      direct lattice vectors                 reciprocal lattice vectors
    -0.000000000  2.106409460  2.106409460    -0.237370753  0.237370753  0.237370753
     2.106409460  0.000000000  2.106409460     0.237370753 -0.237370753  0.237370753
     2.106409460  2.106409460 -0.000000000     0.237370753  0.237370753 -0.237370753
  length of vectors
     2.978912826  2.978912826  2.978912826     0.411138205  0.411138205  0.411138205

VASP's OUTCAR for TiN, relaxed in r2SCAN+D4
  FREE ENERGIE OF THE ION-ELECTRON SYSTEM (eV)
  ---------------------------------------------------
  free  energy   TOTEN  =       -28.52709935 eV
  energy  without entropy=      -28.52225486  energy(sigma->0) =      -28.52467710
  Edisp (eV):   -0.24968
  in kB     -17.09091   -17.09091   -17.09091     0.00000    -0.00000    -0.00000
  external pressure =      -17.09 kB  Pullay stress =        0.00 kB
 VOLUME and BASIS-vectors are now :
 -----------------------------------------------------------------------------
  energy-cutoff  :      600.00
  volume of cell :       18.77
      direct lattice vectors                 reciprocal lattice vectors
     0.000000000  2.109351583  2.109351583    -0.237039668  0.237039668  0.237039668
     2.109351583 -0.000000000  2.109351583     0.237039668 -0.237039668  0.237039668
     2.109351583  2.109351583  0.000000000     0.237039668  0.237039668 -0.237039668
  length of vectors
     2.983073617  2.983073617  2.983073617     0.410564749  0.410564749  0.410564749

VASP's OUTCAR for TiN, relaxed in r2SCAN+rVV10
  FREE ENERGIE OF THE ION-ELECTRON SYSTEM (eV)
  ---------------------------------------------------
  free  energy   TOTEN  =       -27.94871779 eV
  energy  without entropy=      -27.94385655  energy(sigma->0) =      -27.94628717
  in kB     -18.36899   -18.36899   -18.36899    -0.00000     0.00000    -0.00000
  external pressure =      -18.37 kB  Pullay stress =        0.00 kB
 VOLUME and BASIS-vectors are now :
 -----------------------------------------------------------------------------
  energy-cutoff  :      600.00
  volume of cell :       18.85
      direct lattice vectors                 reciprocal lattice vectors
    -0.000000000  2.112201688  2.112201688    -0.236719818  0.236719818  0.236719818
     2.112201688  0.000000000  2.112201688     0.236719818 -0.236719818  0.236719818
     2.112201688  2.112201688  0.000000000     0.236719818  0.236719818 -0.236719818
  length of vectors
     2.987104273  2.987104273  2.987104273     0.410010753  0.410010753  0.410010753

VASP's OUTCAR for Mg, relaxed in r2SCAN+D3(BJ)
  FREE ENERGIE OF THE ION-ELECTRON SYSTEM (eV)
  ---------------------------------------------------
  free  energy   TOTEN  =        -8.57669243 eV
  energy  without entropy=       -8.57347960  energy(sigma->0) =       -8.57508602
 Edisp (eV)   -0.28083
  in kB       4.53197     4.53197   -14.13738    -0.00000     0.00000     0.00000
  external pressure =       -1.69 kB  Pullay stress =        0.00 kB
 VOLUME and BASIS-vectors are now :
 -----------------------------------------------------------------------------
  energy-cutoff  :      600.00
  volume of cell :       43.86
      direct lattice vectors                 reciprocal lattice vectors
     3.137758040 -0.000000000  0.000000000     0.318698889  0.184000889 -0.000000000
    -1.568879020  2.717378174  0.000000000     0.000000000  0.368001778 -0.000000000
     0.000000000  0.000000000  5.143463136    -0.000000000 -0.000000000  0.194421535
  length of vectors
     3.137758040  3.137758040  5.143463136     0.368001778  0.368001778  0.194421535

VASP's OUTCAR for Mg, relaxed in r2SCAN+D4
  FREE ENERGIE OF THE ION-ELECTRON SYSTEM (eV)
  ---------------------------------------------------
  free  energy   TOTEN  =        -8.35287277 eV
  energy  without entropy=       -8.34941150  energy(sigma->0) =       -8.35114213
  Edisp (eV):   -0.05517
  in kB       5.48471     5.48471   -13.81473    -0.00000    -0.00000     0.00000
  external pressure =       -0.95 kB  Pullay stress =        0.00 kB
 VOLUME and BASIS-vectors are now :
 -----------------------------------------------------------------------------
  energy-cutoff  :      600.00
  volume of cell :       44.69
      direct lattice vectors                 reciprocal lattice vectors
     3.155395173 -0.000000000  0.000000000     0.316917516  0.182972413 -0.000000000
    -1.577697586  2.732652378  0.000000000     0.000000000  0.365944826 -0.000000000
     0.000000000  0.000000000  5.182534630    -0.000000000 -0.000000000  0.192955778
  length of vectors
     3.155395173  3.155395173  5.182534630     0.365944826  0.365944826  0.192955778

VASP's OUTCAR for Mg, relaxed in r2SCAN+rVV10
  FREE ENERGIE OF THE ION-ELECTRON SYSTEM (eV)
  ---------------------------------------------------
  free  energy   TOTEN  =        -8.05884575 eV
  energy  without entropy=       -8.05536308  energy(sigma->0) =       -8.05710441
  in kB       5.04193     5.04193   -13.83884     0.00000    -0.00000     0.00000
  external pressure =       -1.25 kB  Pullay stress =        0.00 kB
 VOLUME and BASIS-vectors are now :
 -----------------------------------------------------------------------------
  energy-cutoff  :      600.00
  volume of cell :       44.74
      direct lattice vectors                 reciprocal lattice vectors
     3.157170753 -0.000000000  0.000000000     0.316739283  0.182869510 -0.000000000
    -1.578585377  2.734190077  0.000000000     0.000000000  0.365739020 -0.000000000
     0.000000000  0.000000000  5.183388094    -0.000000000 -0.000000000  0.192924007
  length of vectors
     3.157170753  3.157170753  5.183388094     0.365739020  0.365739020  0.192924007

VASP's OUTCAR for H2 gas, relaxed in r2SCAN+D3(BJ)
  FREE ENERGIE OF THE ION-ELECTRON SYSTEM (eV)
  ---------------------------------------------------
  free  energy   TOTEN  =        -6.90710176 eV
  energy  without entropy=       -6.90710176  energy(sigma->0) =       -6.90710176
 Edisp (eV)   -0.00060
  in kB      -0.06120    -0.06067    -0.05795     0.00000     0.00003     0.00007
  external pressure =       -0.06 kB  Pullay stress =        0.00 kB
 VOLUME and BASIS-vectors are now :
 -----------------------------------------------------------------------------
  energy-cutoff  :      600.00
  volume of cell :     1541.11
      direct lattice vectors                 reciprocal lattice vectors
    11.018440000  0.000000000  0.000000000     0.090756949 -0.000000000 -0.000000000
     0.000000000 11.334060000  0.000000000    -0.000000000  0.088229637 -0.000000000
     0.000000000  0.000000000 12.340380000     0.000000000 -0.000000000  0.081034782
  length of vectors
    11.018440000 11.334060000 12.340380000     0.090756949  0.088229637  0.081034782

VASP's OUTCAR for H2 gas, relaxed in r2SCAN+D4
  FREE ENERGIE OF THE ION-ELECTRON SYSTEM (eV)
  ---------------------------------------------------
  free  energy   TOTEN  =        -6.90701610 eV
  energy  without entropy=       -6.90701610  energy(sigma->0) =       -6.90701610
  Edisp (eV):   -0.00051
  in kB      -0.06120    -0.06067    -0.05812     0.00000     0.00004     0.00007
  external pressure =       -0.06 kB  Pullay stress =        0.00 kB
 VOLUME and BASIS-vectors are now :
 -----------------------------------------------------------------------------
  energy-cutoff  :      600.00
  volume of cell :     1541.11
      direct lattice vectors                 reciprocal lattice vectors
    11.018440000  0.000000000  0.000000000     0.090756949 -0.000000000 -0.000000000
     0.000000000 11.334060000  0.000000000    -0.000000000  0.088229637 -0.000000000
     0.000000000  0.000000000 12.340380000     0.000000000 -0.000000000  0.081034782
  length of vectors
    11.018440000 11.334060000 12.340380000     0.090756949  0.088229637  0.081034782

VASP's OUTCAR for H2 gas, relaxed in r2SCAN+rVV10
  FREE ENERGIE OF THE ION-ELECTRON SYSTEM (eV)
  ---------------------------------------------------
  free  energy   TOTEN  =        -6.81662067 eV
  energy  without entropy=       -6.81662067  energy(sigma->0) =       -6.81662067
  in kB      -0.06125    -0.06071    -0.05633    -0.00000    -0.00005     0.00012
  external pressure =       -0.06 kB  Pullay stress =        0.00 kB
 VOLUME and BASIS-vectors are now :
 -----------------------------------------------------------------------------
  energy-cutoff  :      600.00
  volume of cell :     1541.11
      direct lattice vectors                 reciprocal lattice vectors
    11.018440000  0.000000000 -0.000000000     0.090756949 -0.000000000 -0.000000000
     0.000000000 11.334060000  0.000000000    -0.000000000  0.088229637 -0.000000000
     0.000000000  0.000000000 12.340380000     0.000000000 -0.000000000  0.081034782
  length of vectors
    11.018440000 11.334060000 12.340380000     0.090756949  0.088229637  0.081034782
